# Phonons of F2-1 in DFT: Al3Co2Cu9B2P2Cl36

Calculated with VASP (r²SCAN+rVV10) and phonopy.

## The displacements

| Run | Atom | Displacement (Å) | Energy above the undisplaced cell (meV) | Restoring force over displacement (eV/Å²) | Electronic steps |
| --- | --- | --- | --- | --- | --- |
| 1 | B 1 | 0.0200 −0.0000 −0.0000 | 2.61 | 12.929 | 32 |
| 2 | B 1 | 0.0076 0.0185 −0.0000 | 3.82 | 18.895 | 32 |
| 3 | B 1 | 0.0078 0.0058 0.0175 | 3.05 | 14.907 | 31 |
| 4 | B 2 | 0.0200 −0.0000 −0.0000 | 3.80 | 18.910 | 32 |
| 5 | B 2 | 0.0076 0.0185 −0.0000 | 3.47 | 17.401 | 31 |
| 6 | B 2 | 0.0078 0.0058 0.0175 | 2.00 | 9.811 | 32 |
| 7 | Al 3 | 0.0200 −0.0000 −0.0000 | 2.95 | 14.808 | 31 |
| 8 | Al 3 | 0.0076 0.0185 −0.0000 | 3.13 | 15.710 | 31 |
| 9 | Al 3 | 0.0078 0.0058 0.0175 | 3.11 | 15.595 | 32 |
| 10 | Al 4 | 0.0200 −0.0000 −0.0000 | 2.95 | 14.619 | 31 |
| 11 | Al 4 | 0.0076 0.0185 −0.0000 | 3.06 | 15.731 | 31 |
| 12 | Al 4 | 0.0078 0.0058 0.0175 | 3.30 | 16.687 | 31 |
| 13 | Al 5 | 0.0200 −0.0000 −0.0000 | 3.03 | 14.538 | 32 |
| 14 | Al 5 | 0.0076 0.0185 −0.0000 | 2.84 | 13.677 | 32 |
| 15 | Al 5 | 0.0078 0.0058 0.0175 | 3.62 | 17.653 | 32 |
| 16 | P 6 | 0.0200 −0.0000 −0.0000 | 3.82 | 19.117 | 32 |
| 17 | P 6 | 0.0076 0.0185 −0.0000 | 4.32 | 21.013 | 31 |
| 18 | P 6 | 0.0078 0.0058 0.0175 | 3.73 | 18.849 | 31 |
| 19 | P 7 | 0.0200 −0.0000 −0.0000 | 6.32 | 31.505 | 32 |
| 20 | P 7 | 0.0076 0.0185 −0.0000 | 6.24 | 30.943 | 32 |
| 21 | P 7 | 0.0078 0.0058 0.0175 | 6.28 | 31.359 | 31 |
| 22 | Cl 8 | 0.0200 −0.0000 −0.0000 | 1.42 | 7.000 | 32 |
| 23 | Cl 8 | 0.0076 0.0185 −0.0000 | 1.17 | 5.638 | 31 |
| 24 | Cl 8 | 0.0078 0.0058 0.0175 | 1.27 | 6.087 | 31 |
| 25 | Cl 9 | 0.0200 −0.0000 −0.0000 | 0.57 | 2.972 | 32 |
| 26 | Cl 9 | 0.0076 0.0185 −0.0000 | 0.48 | 2.319 | 31 |
| 27 | Cl 9 | 0.0078 0.0058 0.0175 | 2.64 | 12.916 | 32 |
| 28 | Cl 10 | 0.0200 −0.0000 −0.0000 | 2.18 | 10.624 | 31 |
| 29 | Cl 10 | 0.0076 0.0185 −0.0000 | 0.44 | 2.195 | 31 |
| 30 | Cl 10 | 0.0078 0.0058 0.0175 | 0.59 | 3.023 | 31 |
| 31 | Cl 11 | 0.0200 −0.0000 −0.0000 | 1.57 | 8.078 | 32 |
| 32 | Cl 11 | 0.0076 0.0185 −0.0000 | 2.98 | 15.502 | 32 |
| 33 | Cl 11 | 0.0078 0.0058 0.0175 | 1.50 | 7.674 | 32 |
| 34 | Cl 12 | 0.0200 −0.0000 −0.0000 | 0.50 | 2.513 | 32 |
| 35 | Cl 12 | 0.0076 0.0185 −0.0000 | 1.81 | 8.758 | 32 |
| 36 | Cl 12 | 0.0078 0.0058 0.0175 | 0.94 | 4.484 | 32 |
| 37 | Cl 13 | 0.0200 −0.0000 −0.0000 | 0.81 | 3.900 | 32 |
| 38 | Cl 13 | 0.0076 0.0185 −0.0000 | 0.42 | 2.118 | 31 |
| 39 | Cl 13 | 0.0078 0.0058 0.0175 | 1.58 | 7.639 | 32 |
| 40 | Cl 14 | 0.0200 −0.0000 −0.0000 | 1.84 | 8.961 | 31 |
| 41 | Cl 14 | 0.0076 0.0185 −0.0000 | 0.77 | 3.926 | 31 |
| 42 | Cl 14 | 0.0078 0.0058 0.0175 | 0.97 | 5.121 | 31 |
| 43 | Cl 15 | 0.0200 −0.0000 −0.0000 | 1.79 | 9.121 | 32 |
| 44 | Cl 15 | 0.0076 0.0185 −0.0000 | 1.72 | 8.694 | 31 |
| 45 | Cl 15 | 0.0078 0.0058 0.0175 | 1.84 | 9.461 | 32 |
| 46 | Cl 16 | 0.0200 −0.0000 −0.0000 | 0.50 | 2.784 | 32 |
| 47 | Cl 16 | 0.0076 0.0185 −0.0000 | 1.64 | 7.935 | 31 |
| 48 | Cl 16 | 0.0078 0.0058 0.0175 | 1.05 | 5.092 | 32 |
| 49 | Cl 17 | 0.0200 −0.0000 −0.0000 | 0.65 | 3.176 | 32 |
| 50 | Cl 17 | 0.0076 0.0185 −0.0000 | 0.86 | 4.146 | 32 |
| 51 | Cl 17 | 0.0078 0.0058 0.0175 | 1.75 | 8.465 | 32 |
| 52 | Cl 18 | 0.0200 −0.0000 −0.0000 | 1.81 | 8.681 | 32 |
| 53 | Cl 18 | 0.0076 0.0185 −0.0000 | 0.93 | 4.474 | 31 |
| 54 | Cl 18 | 0.0078 0.0058 0.0175 | 1.04 | 5.133 | 31 |
| 55 | Cl 19 | 0.0200 −0.0000 −0.0000 | 1.82 | 9.351 | 32 |
| 56 | Cl 19 | 0.0076 0.0185 −0.0000 | 1.64 | 8.482 | 32 |
| 57 | Cl 19 | 0.0078 0.0058 0.0175 | 1.78 | 8.975 | 32 |
| 58 | Cl 20 | 0.0200 −0.0000 −0.0000 | 0.79 | 4.077 | 32 |
| 59 | Cl 20 | 0.0076 0.0185 −0.0000 | 2.52 | 12.432 | 31 |
| 60 | Cl 20 | 0.0078 0.0058 0.0175 | 1.02 | 4.944 | 5 |
| 61 | Cl 21 | 0.0200 −0.0000 −0.0000 | 0.81 | 4.229 | 32 |
| 62 | Cl 21 | 0.0076 0.0185 −0.0000 | 1.20 | 6.035 | 31 |
| 63 | Cl 21 | 0.0078 0.0058 0.0175 | 1.83 | 9.105 | 32 |
| 64 | Cl 22 | 0.0200 −0.0000 −0.0000 | 1.53 | 7.998 | 31 |
| 65 | Cl 22 | 0.0076 0.0185 −0.0000 | 1.44 | 7.294 | 32 |
| 66 | Cl 22 | 0.0078 0.0058 0.0175 | 0.82 | 4.213 | 32 |
| 67 | Cl 23 | 0.0200 −0.0000 −0.0000 | 2.07 | 10.672 | 31 |
| 68 | Cl 23 | 0.0076 0.0185 −0.0000 | 2.02 | 10.512 | 31 |
| 69 | Cl 23 | 0.0078 0.0058 0.0175 | 2.09 | 10.981 | 32 |
| 70 | Cl 24 | 0.0200 −0.0000 −0.0000 | 0.90 | 4.341 | 32 |
| 71 | Cl 24 | 0.0076 0.0185 −0.0000 | 2.80 | 13.563 | 32 |
| 72 | Cl 24 | 0.0078 0.0058 0.0175 | 0.88 | 4.216 | 31 |
| 73 | Cl 25 | 0.0200 −0.0000 −0.0000 | 0.91 | 4.723 | 32 |
| 74 | Cl 25 | 0.0076 0.0185 −0.0000 | 0.74 | 3.441 | 32 |
| 75 | Cl 25 | 0.0078 0.0058 0.0175 | 2.98 | 14.509 | 31 |
| 76 | Cl 26 | 0.0200 −0.0000 −0.0000 | 2.68 | 13.251 | 32 |
| 77 | Cl 26 | 0.0076 0.0185 −0.0000 | 0.78 | 4.060 | 31 |
| 78 | Cl 26 | 0.0078 0.0058 0.0175 | 0.89 | 4.450 | 32 |
| 79 | Cl 27 | 0.0200 −0.0000 −0.0000 | 2.92 | 15.008 | 32 |
| 80 | Cl 27 | 0.0076 0.0185 −0.0000 | 3.20 | 16.357 | 32 |
| 81 | Cl 27 | 0.0078 0.0058 0.0175 | 2.78 | 14.119 | 32 |
| 82 | Cl 28 | 0.0200 −0.0000 −0.0000 | 0.39 | 2.169 | 32 |
| 83 | Cl 28 | 0.0076 0.0185 −0.0000 | 1.20 | 5.686 | 32 |
| 84 | Cl 28 | 0.0078 0.0058 0.0175 | 1.29 | 6.285 | 31 |
| 85 | Cl 29 | 0.0200 −0.0000 −0.0000 | 0.76 | 4.098 | 32 |
| 86 | Cl 29 | 0.0076 0.0185 −0.0000 | 1.25 | 6.700 | 32 |
| 87 | Cl 29 | 0.0078 0.0058 0.0175 | 1.62 | 8.431 | 32 |
| 88 | Cl 30 | 0.0200 −0.0000 −0.0000 | 1.45 | 7.846 | 32 |
| 89 | Cl 30 | 0.0076 0.0185 −0.0000 | 0.23 | 1.841 | 32 |
| 90 | Cl 30 | 0.0078 0.0058 0.0175 | 1.26 | 7.556 | 32 |
| 91 | Cl 31 | 0.0200 −0.0000 −0.0000 | 1.06 | 5.376 | 32 |
| 92 | Cl 31 | 0.0076 0.0185 −0.0000 | 1.15 | 5.899 | 32 |
| 93 | Cl 31 | 0.0078 0.0058 0.0175 | 1.73 | 8.633 | 31 |
| 94 | Cl 32 | 0.0200 −0.0000 −0.0000 | 0.53 | 2.902 | 32 |
| 95 | Cl 32 | 0.0076 0.0185 −0.0000 | 1.48 | 7.437 | 32 |
| 96 | Cl 32 | 0.0078 0.0058 0.0175 | 0.88 | 4.480 | 32 |
| 97 | Cl 33 | 0.0200 −0.0000 −0.0000 | 0.49 | 2.443 | 32 |
| 98 | Cl 33 | 0.0076 0.0185 −0.0000 | 0.42 | 2.338 | 31 |
| 99 | Cl 33 | 0.0078 0.0058 0.0175 | 2.16 | 10.570 | 31 |
| 100 | Cl 34 | 0.0200 −0.0000 −0.0000 | 1.58 | 8.263 | 32 |
| 101 | Cl 34 | 0.0076 0.0185 −0.0000 | 1.45 | 7.584 | 32 |
| 102 | Cl 34 | 0.0078 0.0058 0.0175 | 1.50 | 8.296 | 32 |
| 103 | Cl 35 | 0.0200 −0.0000 −0.0000 | 1.95 | 9.476 | 32 |
| 104 | Cl 35 | 0.0076 0.0185 −0.0000 | 0.81 | 4.148 | 31 |
| 105 | Cl 35 | 0.0078 0.0058 0.0175 | 1.06 | 5.424 | 32 |
| 106 | Cl 36 | 0.0200 −0.0000 −0.0000 | 1.26 | 5.315 | 32 |
| 107 | Cl 36 | 0.0076 0.0185 −0.0000 | 0.82 | 3.466 | 32 |
| 108 | Cl 36 | 0.0078 0.0058 0.0175 | 1.89 | 8.643 | 31 |
| 109 | Cl 37 | 0.0200 −0.0000 −0.0000 | 0.40 | 1.764 | 32 |
| 110 | Cl 37 | 0.0076 0.0185 −0.0000 | 1.13 | 5.553 | 32 |
| 111 | Cl 37 | 0.0078 0.0058 0.0175 | 0.93 | 4.825 | 32 |
| 112 | Cl 38 | 0.0200 −0.0000 −0.0000 | 0.89 | 4.401 | 31 |
| 113 | Cl 38 | 0.0076 0.0185 −0.0000 | 1.19 | 5.887 | 32 |
| 114 | Cl 38 | 0.0078 0.0058 0.0175 | 1.56 | 7.527 | 32 |
| 115 | Cl 39 | 0.0200 −0.0000 −0.0000 | 1.36 | 6.352 | 32 |
| 116 | Cl 39 | 0.0076 0.0185 −0.0000 | 0.46 | 2.438 | 31 |
| 117 | Cl 39 | 0.0078 0.0058 0.0175 | 1.20 | 5.569 | 32 |
| 118 | Cl 40 | 0.0200 −0.0000 −0.0000 | 0.74 | 3.815 | 31 |
| 119 | Cl 40 | 0.0076 0.0185 −0.0000 | 2.59 | 12.640 | 31 |
| 120 | Cl 40 | 0.0078 0.0058 0.0175 | 0.92 | 4.689 | 32 |
| 121 | Cl 41 | 0.0200 −0.0000 −0.0000 | 0.81 | 5.232 | 32 |
| 122 | Cl 41 | 0.0076 0.0185 −0.0000 | 1.21 | 7.536 | 31 |
| 123 | Cl 41 | 0.0078 0.0058 0.0175 | 0.94 | 4.943 | 31 |
| 124 | Cl 42 | 0.0200 −0.0000 −0.0000 | 2.72 | 13.320 | 32 |
| 125 | Cl 42 | 0.0076 0.0185 −0.0000 | 0.66 | 3.287 | 32 |
| 126 | Cl 42 | 0.0078 0.0058 0.0175 | 0.68 | 3.611 | 32 |
| 127 | Cl 43 | 0.0200 −0.0000 −0.0000 | 2.23 | 11.244 | 32 |
| 128 | Cl 43 | 0.0076 0.0185 −0.0000 | 2.52 | 12.610 | 31 |
| 129 | Cl 43 | 0.0078 0.0058 0.0175 | 1.87 | 9.274 | 31 |
| 130 | Co 44 | 0.0200 −0.0000 −0.0000 | 1.73 | 8.340 | 32 |
| 131 | Co 44 | 0.0076 0.0185 −0.0000 | 1.98 | 9.922 | 32 |
| 132 | Co 44 | 0.0078 0.0058 0.0175 | 1.70 | 8.278 | 32 |
| 133 | Co 45 | 0.0200 −0.0000 −0.0000 | 1.65 | 8.102 | 31 |
| 134 | Co 45 | 0.0076 0.0185 −0.0000 | 1.94 | 9.549 | 31 |
| 135 | Co 45 | 0.0078 0.0058 0.0175 | 1.86 | 9.278 | 32 |
| 136 | Cu 46 | 0.0200 −0.0000 −0.0000 | 0.44 | 2.207 | 32 |
| 137 | Cu 46 | 0.0076 0.0185 −0.0000 | 0.79 | 4.079 | 32 |
| 138 | Cu 46 | 0.0078 0.0058 0.0175 | 0.56 | 2.807 | 32 |
| 139 | Cu 47 | 0.0200 −0.0000 −0.0000 | 0.77 | 3.868 | 32 |
| 140 | Cu 47 | 0.0076 0.0185 −0.0000 | 1.20 | 5.973 | 32 |
| 141 | Cu 47 | 0.0078 0.0058 0.0175 | 0.90 | 4.505 | 32 |
| 142 | Cu 48 | 0.0200 −0.0000 −0.0000 | 0.93 | 4.595 | 32 |
| 143 | Cu 48 | 0.0076 0.0185 −0.0000 | 0.58 | 2.835 | 32 |
| 144 | Cu 48 | 0.0078 0.0058 0.0175 | 0.45 | 2.357 | 32 |
| 145 | Cu 49 | 0.0200 −0.0000 −0.0000 | 0.55 | 2.037 | 32 |
| 146 | Cu 49 | 0.0076 0.0185 −0.0000 | 1.21 | 5.976 | 32 |
| 147 | Cu 49 | 0.0078 0.0058 0.0175 | 0.56 | 3.223 | 32 |
| 148 | Cu 50 | 0.0200 −0.0000 −0.0000 | 0.46 | 2.525 | 31 |
| 149 | Cu 50 | 0.0076 0.0185 −0.0000 | 0.38 | 2.112 | 32 |
| 150 | Cu 50 | 0.0078 0.0058 0.0175 | 0.96 | 4.836 | 32 |
| 151 | Cu 51 | 0.0200 −0.0000 −0.0000 | 0.46 | 2.477 | 32 |
| 152 | Cu 51 | 0.0076 0.0185 −0.0000 | 0.42 | 2.242 | 32 |
| 153 | Cu 51 | 0.0078 0.0058 0.0175 | 1.61 | 8.665 | 31 |
| 154 | Cu 52 | 0.0200 −0.0000 −0.0000 | 0.79 | 4.463 | 32 |
| 155 | Cu 52 | 0.0076 0.0185 −0.0000 | 0.71 | 2.700 | 32 |
| 156 | Cu 52 | 0.0078 0.0058 0.0175 | 1.49 | 6.438 | 31 |
| 157 | Cu 53 | 0.0200 −0.0000 −0.0000 | 0.31 | 1.351 | 32 |
| 158 | Cu 53 | 0.0076 0.0185 −0.0000 | 0.57 | 2.495 | 32 |
| 159 | Cu 53 | 0.0078 0.0058 0.0175 | 0.90 | 4.014 | 31 |
| 160 | Cu 54 | 0.0200 −0.0000 −0.0000 | 0.45 | 2.449 | 32 |
| 161 | Cu 54 | 0.0076 0.0185 −0.0000 | 0.56 | 2.970 | 31 |
| 162 | Cu 54 | 0.0078 0.0058 0.0175 | 0.56 | 3.016 | 31 |
| 163 | B 1 | −0.0200 0.0000 0.0000 | 2.57 | 12.983 | 32 |
| 164 | B 1 | −0.0076 −0.0185 0.0000 | 3.68 | 18.607 | 32 |
| 165 | B 1 | −0.0078 −0.0058 −0.0175 | 2.95 | 15.087 | 32 |
| 166 | B 2 | −0.0200 0.0000 0.0000 | 3.69 | 18.584 | 31 |
| 167 | B 2 | −0.0076 −0.0185 0.0000 | 3.47 | 17.319 | 32 |
| 168 | B 2 | −0.0078 −0.0058 −0.0175 | 1.96 | 10.034 | 31 |
| 169 | Al 3 | −0.0200 0.0000 0.0000 | 2.99 | 14.899 | 32 |
| 170 | Al 3 | −0.0076 −0.0185 0.0000 | 3.13 | 15.621 | 32 |
| 171 | Al 3 | −0.0078 −0.0058 −0.0175 | 3.15 | 15.739 | 31 |
| 172 | Al 4 | −0.0200 0.0000 0.0000 | 2.93 | 14.783 | 32 |
| 173 | Al 4 | −0.0076 −0.0185 0.0000 | 3.24 | 15.799 | 32 |
| 174 | Al 4 | −0.0078 −0.0058 −0.0175 | 3.39 | 16.791 | 32 |
| 175 | Al 5 | −0.0200 0.0000 0.0000 | 2.75 | 14.383 | 31 |
| 176 | Al 5 | −0.0076 −0.0185 0.0000 | 2.62 | 13.654 | 31 |
| 177 | Al 5 | −0.0078 −0.0058 −0.0175 | 3.39 | 17.377 | 31 |
| 178 | P 6 | −0.0200 0.0000 0.0000 | 3.72 | 18.592 | 31 |
| 179 | P 6 | −0.0076 −0.0185 0.0000 | 4.30 | 22.128 | 32 |
| 180 | P 6 | −0.0078 −0.0058 −0.0175 | 3.62 | 17.909 | 32 |
| 181 | P 7 | −0.0200 0.0000 0.0000 | 6.30 | 31.617 | 32 |
| 182 | P 7 | −0.0076 −0.0185 0.0000 | 6.17 | 31.139 | 32 |
| 183 | P 7 | −0.0078 −0.0058 −0.0175 | 6.22 | 31.165 | 32 |
| 184 | Cl 8 | −0.0200 0.0000 0.0000 | 1.36 | 6.899 | 32 |
| 185 | Cl 8 | −0.0076 −0.0185 0.0000 | 1.09 | 5.674 | 32 |
| 186 | Cl 8 | −0.0078 −0.0058 −0.0175 | 1.20 | 6.264 | 32 |
| 187 | Cl 9 | −0.0200 0.0000 0.0000 | 0.61 | 2.922 | 31 |
| 188 | Cl 9 | −0.0076 −0.0185 0.0000 | 0.44 | 2.304 | 31 |
| 189 | Cl 9 | −0.0078 −0.0058 −0.0175 | 2.76 | 14.105 | 32 |
| 190 | Cl 10 | −0.0200 0.0000 0.0000 | 2.25 | 11.522 | 32 |
| 191 | Cl 10 | −0.0076 −0.0185 0.0000 | 0.44 | 2.222 | 32 |
| 192 | Cl 10 | −0.0078 −0.0058 −0.0175 | 0.62 | 3.048 | 31 |
| 193 | Cl 11 | −0.0200 0.0000 0.0000 | 1.59 | 7.700 | 31 |
| 194 | Cl 11 | −0.0076 −0.0185 0.0000 | 2.94 | 14.117 | 31 |
| 195 | Cl 11 | −0.0078 −0.0058 −0.0175 | 1.52 | 7.401 | 32 |
| 196 | Cl 12 | −0.0200 0.0000 0.0000 | 0.51 | 2.556 | 32 |
| 197 | Cl 12 | −0.0076 −0.0185 0.0000 | 1.78 | 9.233 | 32 |
| 198 | Cl 12 | −0.0078 −0.0058 −0.0175 | 0.86 | 4.531 | 31 |
| 199 | Cl 13 | −0.0200 0.0000 0.0000 | 0.75 | 3.903 | 32 |
| 200 | Cl 13 | −0.0076 −0.0185 0.0000 | 0.44 | 2.164 | 32 |
| 201 | Cl 13 | −0.0078 −0.0058 −0.0175 | 1.54 | 7.981 | 31 |
| 202 | Cl 14 | −0.0200 0.0000 0.0000 | 1.78 | 9.160 | 31 |
| 203 | Cl 14 | −0.0076 −0.0185 0.0000 | 0.77 | 3.775 | 31 |
| 204 | Cl 14 | −0.0078 −0.0058 −0.0175 | 1.07 | 5.044 | 32 |
| 205 | Cl 15 | −0.0200 0.0000 0.0000 | 1.78 | 8.742 | 32 |
| 206 | Cl 15 | −0.0076 −0.0185 0.0000 | 1.70 | 8.413 | 32 |
| 207 | Cl 15 | −0.0078 −0.0058 −0.0175 | 1.86 | 9.035 | 31 |
| 208 | Cl 16 | −0.0200 0.0000 0.0000 | 0.63 | 2.826 | 32 |
| 209 | Cl 16 | −0.0076 −0.0185 0.0000 | 1.63 | 8.382 | 32 |
| 210 | Cl 16 | −0.0078 −0.0058 −0.0175 | 1.00 | 5.114 | 32 |
| 211 | Cl 17 | −0.0200 0.0000 0.0000 | 0.61 | 3.140 | 31 |
| 212 | Cl 17 | −0.0076 −0.0185 0.0000 | 0.83 | 4.287 | 32 |
| 213 | Cl 17 | −0.0078 −0.0058 −0.0175 | 1.72 | 8.875 | 32 |
| 214 | Cl 18 | −0.0200 0.0000 0.0000 | 1.69 | 8.854 | 32 |
| 215 | Cl 18 | −0.0076 −0.0185 0.0000 | 0.82 | 4.258 | 31 |
| 216 | Cl 18 | −0.0078 −0.0058 −0.0175 | 1.00 | 5.080 | 32 |
| 217 | Cl 19 | −0.0200 0.0000 0.0000 | 1.86 | 9.045 | 32 |
| 218 | Cl 19 | −0.0076 −0.0185 0.0000 | 1.66 | 8.053 | 31 |
| 219 | Cl 19 | −0.0078 −0.0058 −0.0175 | 1.71 | 8.546 | 31 |
| 220 | Cl 20 | −0.0200 0.0000 0.0000 | 0.86 | 4.169 | 31 |
| 221 | Cl 20 | −0.0076 −0.0185 0.0000 | 2.63 | 13.340 | 32 |
| 222 | Cl 20 | −0.0078 −0.0058 −0.0175 | 0.94 | 4.888 | 31 |
| 223 | Cl 21 | −0.0200 0.0000 0.0000 | 0.89 | 4.254 | 32 |
| 224 | Cl 21 | −0.0076 −0.0185 0.0000 | 1.25 | 6.194 | 32 |
| 225 | Cl 21 | −0.0078 −0.0058 −0.0175 | 1.92 | 9.628 | 31 |
| 226 | Cl 22 | −0.0200 0.0000 0.0000 | 1.74 | 8.403 | 32 |
| 227 | Cl 22 | −0.0076 −0.0185 0.0000 | 1.50 | 7.417 | 32 |
| 228 | Cl 22 | −0.0078 −0.0058 −0.0175 | 0.86 | 4.174 | 32 |
| 229 | Cl 23 | −0.0200 0.0000 0.0000 | 2.10 | 10.176 | 32 |
| 230 | Cl 23 | −0.0076 −0.0185 0.0000 | 2.05 | 9.896 | 32 |
| 231 | Cl 23 | −0.0078 −0.0058 −0.0175 | 2.17 | 10.341 | 32 |
| 232 | Cl 24 | −0.0200 0.0000 0.0000 | 0.85 | 4.416 | 32 |
| 233 | Cl 24 | −0.0076 −0.0185 0.0000 | 2.81 | 14.473 | 31 |
| 234 | Cl 24 | −0.0078 −0.0058 −0.0175 | 0.79 | 4.142 | 32 |
| 235 | Cl 25 | −0.0200 0.0000 0.0000 | 0.97 | 4.658 | 32 |
| 236 | Cl 25 | −0.0076 −0.0185 0.0000 | 0.65 | 3.512 | 32 |
| 237 | Cl 25 | −0.0078 −0.0058 −0.0175 | 3.03 | 15.561 | 32 |
| 238 | Cl 26 | −0.0200 0.0000 0.0000 | 2.78 | 14.078 | 32 |
| 239 | Cl 26 | −0.0076 −0.0185 0.0000 | 0.82 | 3.975 | 32 |
| 240 | Cl 26 | −0.0078 −0.0058 −0.0175 | 0.90 | 4.510 | 32 |
| 241 | Cl 27 | −0.0200 0.0000 0.0000 | 2.89 | 14.049 | 32 |
| 242 | Cl 27 | −0.0076 −0.0185 0.0000 | 3.12 | 15.274 | 31 |
| 243 | Cl 27 | −0.0078 −0.0058 −0.0175 | 2.71 | 13.328 | 32 |
| 244 | Cl 28 | −0.0200 0.0000 0.0000 | 0.48 | 2.185 | 32 |
| 245 | Cl 28 | −0.0076 −0.0185 0.0000 | 1.13 | 6.003 | 32 |
| 246 | Cl 28 | −0.0078 −0.0058 −0.0175 | 1.29 | 6.602 | 31 |
| 247 | Cl 29 | −0.0200 0.0000 0.0000 | 0.85 | 3.999 | 31 |
| 248 | Cl 29 | −0.0076 −0.0185 0.0000 | 1.37 | 6.448 | 32 |
| 249 | Cl 29 | −0.0078 −0.0058 −0.0175 | 1.72 | 8.297 | 31 |
| 250 | Cl 30 | −0.0200 0.0000 0.0000 | 1.68 | 7.799 | 31 |
| 251 | Cl 30 | −0.0076 −0.0185 0.0000 | 0.50 | 1.817 | 32 |
| 252 | Cl 30 | −0.0078 −0.0058 −0.0175 | 1.82 | 7.880 | 32 |
| 253 | Cl 31 | −0.0200 0.0000 0.0000 | 1.06 | 5.250 | 32 |
| 254 | Cl 31 | −0.0076 −0.0185 0.0000 | 1.16 | 5.653 | 32 |
| 255 | Cl 31 | −0.0078 −0.0058 −0.0175 | 1.73 | 8.666 | 32 |
| 256 | Cl 32 | −0.0200 0.0000 0.0000 | 0.64 | 2.959 | 32 |
| 257 | Cl 32 | −0.0076 −0.0185 0.0000 | 1.57 | 7.808 | 31 |
| 258 | Cl 32 | −0.0078 −0.0058 −0.0175 | 0.93 | 4.580 | 32 |
| 259 | Cl 33 | −0.0200 0.0000 0.0000 | 0.47 | 2.369 | 32 |
| 260 | Cl 33 | −0.0076 −0.0185 0.0000 | 0.53 | 2.405 | 31 |
| 261 | Cl 33 | −0.0078 −0.0058 −0.0175 | 2.19 | 11.182 | 32 |
| 262 | Cl 34 | −0.0200 0.0000 0.0000 | 1.68 | 8.073 | 32 |
| 263 | Cl 34 | −0.0076 −0.0185 0.0000 | 1.49 | 7.173 | 32 |
| 264 | Cl 34 | −0.0078 −0.0058 −0.0175 | 1.74 | 7.893 | 31 |
| 265 | Cl 35 | −0.0200 0.0000 0.0000 | 1.89 | 9.757 | 32 |
| 266 | Cl 35 | −0.0076 −0.0185 0.0000 | 0.82 | 4.000 | 32 |
| 267 | Cl 35 | −0.0078 −0.0058 −0.0175 | 1.08 | 5.297 | 32 |
| 268 | Cl 36 | −0.0200 0.0000 0.0000 | 0.80 | 5.002 | 32 |
| 269 | Cl 36 | −0.0076 −0.0185 0.0000 | 0.58 | 3.507 | 31 |
| 270 | Cl 36 | −0.0078 −0.0058 −0.0175 | 1.48 | 8.250 | 32 |
| 271 | Cl 37 | −0.0200 0.0000 0.0000 | 0.30 | 1.769 | 32 |
| 272 | Cl 37 | −0.0076 −0.0185 0.0000 | 1.15 | 5.848 | 31 |
| 273 | Cl 37 | −0.0078 −0.0058 −0.0175 | 1.03 | 4.990 | 31 |
| 274 | Cl 38 | −0.0200 0.0000 0.0000 | 0.87 | 4.400 | 32 |
| 275 | Cl 38 | −0.0076 −0.0185 0.0000 | 1.11 | 5.623 | 32 |
| 276 | Cl 38 | −0.0078 −0.0058 −0.0175 | 1.42 | 7.341 | 32 |
| 277 | Cl 39 | −0.0200 0.0000 0.0000 | 1.23 | 6.645 | 31 |
| 278 | Cl 39 | −0.0076 −0.0185 0.0000 | 0.50 | 2.407 | 32 |
| 279 | Cl 39 | −0.0078 −0.0058 −0.0175 | 1.06 | 5.800 | 32 |
| 280 | Cl 40 | −0.0200 0.0000 0.0000 | 0.79 | 3.842 | 32 |
| 281 | Cl 40 | −0.0076 −0.0185 0.0000 | 2.63 | 13.464 | 32 |
| 282 | Cl 40 | −0.0078 −0.0058 −0.0175 | 0.95 | 4.616 | 32 |
| 283 | Cl 41 | −0.0200 0.0000 0.0000 | 1.31 | 5.341 | 31 |
| 284 | Cl 41 | −0.0076 −0.0185 0.0000 | 1.87 | 7.874 | 31 |
| 285 | Cl 41 | −0.0078 −0.0058 −0.0175 | 1.08 | 5.175 | 32 |
| 286 | Cl 42 | −0.0200 0.0000 0.0000 | 2.80 | 14.263 | 32 |
| 287 | Cl 42 | −0.0076 −0.0185 0.0000 | 0.65 | 3.250 | 32 |
| 288 | Cl 42 | −0.0078 −0.0058 −0.0175 | 0.78 | 3.662 | 32 |
| 289 | Cl 43 | −0.0200 0.0000 0.0000 | 2.13 | 10.598 | 32 |
| 290 | Cl 43 | −0.0076 −0.0185 0.0000 | 2.46 | 12.270 | 32 |
| 291 | Cl 43 | −0.0078 −0.0058 −0.0175 | 1.75 | 8.826 | 32 |
| 292 | Co 44 | −0.0200 0.0000 0.0000 | 1.46 | 7.603 | 32 |
| 293 | Co 44 | −0.0076 −0.0185 0.0000 | 1.91 | 9.581 | 32 |
| 294 | Co 44 | −0.0078 −0.0058 −0.0175 | 1.55 | 7.974 | 32 |
| 295 | Co 45 | −0.0200 0.0000 0.0000 | 1.57 | 7.933 | 32 |
| 296 | Co 45 | −0.0076 −0.0185 0.0000 | 1.95 | 10.045 | 32 |
| 297 | Co 45 | −0.0078 −0.0058 −0.0175 | 1.99 | 9.938 | 32 |
| 298 | Cu 46 | −0.0200 0.0000 0.0000 | 0.44 | 2.193 | 31 |
| 299 | Cu 46 | −0.0076 −0.0185 0.0000 | 0.82 | 3.964 | 32 |
| 300 | Cu 46 | −0.0078 −0.0058 −0.0175 | 0.58 | 2.923 | 32 |
| 301 | Cu 47 | −0.0200 0.0000 0.0000 | 0.80 | 3.962 | 31 |
| 302 | Cu 47 | −0.0076 −0.0185 0.0000 | 1.25 | 6.216 | 32 |
| 303 | Cu 47 | −0.0078 −0.0058 −0.0175 | 0.89 | 4.373 | 32 |
| 304 | Cu 48 | −0.0200 0.0000 0.0000 | 0.89 | 4.455 | 31 |
| 305 | Cu 48 | −0.0076 −0.0185 0.0000 | 0.56 | 2.852 | 32 |
| 306 | Cu 48 | −0.0078 −0.0058 −0.0175 | 0.49 | 2.326 | 32 |
| 307 | Cu 49 | −0.0200 0.0000 0.0000 | 0.26 | 2.060 | 32 |
| 308 | Cu 49 | −0.0076 −0.0185 0.0000 | 1.14 | 5.811 | 31 |
| 309 | Cu 49 | −0.0078 −0.0058 −0.0175 | 0.76 | 3.390 | 32 |
| 310 | Cu 50 | −0.0200 0.0000 0.0000 | 0.55 | 2.552 | 31 |
| 311 | Cu 50 | −0.0076 −0.0185 0.0000 | 0.47 | 2.131 | 32 |
| 312 | Cu 50 | −0.0078 −0.0058 −0.0175 | 0.93 | 4.596 | 31 |
| 313 | Cu 51 | −0.0200 0.0000 0.0000 | 0.51 | 2.389 | 32 |
| 314 | Cu 51 | −0.0076 −0.0185 0.0000 | 0.46 | 2.178 | 31 |
| 315 | Cu 51 | −0.0078 −0.0058 −0.0175 | 1.84 | 8.617 | 32 |
| 316 | Cu 52 | −0.0200 0.0000 0.0000 | 1.07 | 4.814 | 31 |
| 317 | Cu 52 | −0.0076 −0.0185 0.0000 | 0.39 | 2.838 | 31 |
| 318 | Cu 52 | −0.0078 −0.0058 −0.0175 | 1.06 | 6.301 | 32 |
| 319 | Cu 53 | −0.0200 0.0000 0.0000 | 0.23 | 1.359 | 31 |
| 320 | Cu 53 | −0.0076 −0.0185 0.0000 | 0.39 | 2.299 | 32 |
| 321 | Cu 53 | −0.0078 −0.0058 −0.0175 | 0.65 | 3.783 | 31 |
| 322 | Cu 54 | −0.0200 0.0000 0.0000 | 0.55 | 2.572 | 31 |
| 323 | Cu 54 | −0.0076 −0.0185 0.0000 | 0.57 | 2.732 | 32 |
| 324 | Cu 54 | −0.0078 −0.0058 −0.0175 | 0.66 | 3.071 | 32 |

## The run that the report quotes

```
DAV:  26    -0.437750871854E+03   -0.36416E-04   -0.34280E-05 12688   0.120E-01    0.238E-02
DAV:  27    -0.437750893070E+03   -0.21215E-04   -0.30338E-05 10712   0.894E-02    0.178E-02
DAV:  28    -0.437750904846E+03   -0.11777E-04   -0.15375E-05  9648   0.647E-02    0.136E-02
DAV:  29    -0.437750911917E+03   -0.70705E-05   -0.12137E-05  9024   0.635E-02    0.913E-03
DAV:  30    -0.437750915583E+03   -0.36668E-05   -0.98866E-06  8456   0.497E-02    0.578E-03
DAV:  31    -0.437750917828E+03   -0.22441E-05   -0.13107E-05  8832   0.258E-02    0.333E-03
DAV:  32    -0.437750918038E+03   -0.21013E-06   -0.33657E-06  7128   0.170E-02
   1 F= -.43775092E+03 E0= -.43775092E+03  d E =-.141799E-15  mag=     6.0001
```

```
  FREE ENERGIE OF THE ION-ELECTRON SYSTEM (eV)
  ---------------------------------------------------
  free  energy   TOTEN  =      -437.75091804 eV

  energy  without entropy=     -437.75091804  energy(sigma->0) =     -437.75091804
 POSITION                                       TOTAL-FORCE (eV/Angst)
 -----------------------------------------------------------------------------------
     10.07458      6.94535      5.22589        -0.000486     -0.005736     -0.000909
      5.81900      9.10032      3.87869        -0.011301      0.004690     -0.000014
     10.23543      9.59699      9.71585         0.001497      0.002938     -0.000775
      7.94877      2.89014      7.29921        -0.000482      0.005771     -0.000700
     16.97805     11.76621      8.38891        -0.006033     -0.003684     -0.001567
      3.33817      2.25108      0.93405        -0.012102     -0.004169      0.001005
     12.38150     10.88567      2.77240         0.631306      0.008362      0.007039
     13.95967      5.48022      2.11792        -0.000851     -0.001837     -0.002651
      3.79005      2.09614      2.91322         0.003293     -0.002762      0.002643
      5.09047      1.61551      0.09630         0.006536     -0.002810      0.000090
      2.05525      0.71196      0.69533         0.003523      0.005908      0.000820
      9.70774     11.64818     10.04323        -0.000497     -0.001705     -0.000869
      6.15436      5.25926      1.28425        -0.000135     -0.001629      0.000325
     11.84513      9.39407      8.29089        -0.000873      0.000864      0.002192
      8.55531      8.54064      8.85987        -0.001174     -0.001882      0.000440
      7.43412      4.95444      7.67372         0.003058     -0.001295     -0.000326
     12.99211     12.73276      9.16311        -0.000074     -0.001209      0.002040
      9.51874      2.74574      5.81701        -0.003886     -0.000733     -0.001027
     10.71214     12.42842      6.49871         0.000453     -0.000171     -0.003900
      9.71850      8.69133      5.47188         0.000824      0.002351     -0.003753
     10.66242      6.17666      6.84157         0.001158      0.001659     -0.001364
     11.52304      6.85508      3.95507         0.003533      0.003476     -0.000043
      8.69305      5.95830      4.50056         0.002843      0.002169      0.002386
      7.41752      2.04575      3.00059        -0.074406      0.090488      0.010634
     13.01963     10.18893      4.48211        -0.076612      0.034013     -0.093583
     13.83840     10.80847      1.46731        -0.224712      0.011397      0.162984
     10.89676      9.81670      2.15684        -0.252633     -0.153181     -0.087861
      9.60090      6.45817      0.92988         0.000735      0.002639      0.000959
     10.94141      3.35944      2.48947         0.001858      0.003835      0.001732
     16.62095      7.58666      9.41515         0.006595      0.004259      0.009825
     13.14865      6.47931     10.11749        -0.000219      0.003202     -0.000382
     11.92471      3.13793      8.59913         0.000923      0.002374      0.001126
     12.85556      7.69765      0.01219        -0.003421      0.001814      0.000761
     15.36677     10.55296      7.53732         0.001374      0.000617      0.005944
      7.26167     11.55455      7.04734        -0.000678      0.001142      0.000139
     14.13594      7.25299      6.06571        -0.010237     -0.002448     -0.004507
     15.42087      4.14165      8.52547        -0.002153      0.001522      0.000503
      5.24170      4.66148      4.78615         0.000356     -0.002121     -0.003604
     13.25287      3.79376      5.34400        -0.003248      0.001414     -0.002197
     16.74601     10.81363      4.13455         0.003423     -0.005259      0.001266
      6.27723      8.36805      5.78679         0.013473      0.010630     -0.005324
      7.26900      8.77093      2.88805         0.003910     -0.000387     -0.000346
     15.71641      8.13796      3.27803         0.002923      0.000125     -0.000859
     10.23725      4.36599      0.54765        -0.002846     -0.006229     -0.001857
     12.36201      4.76249      3.55218        -0.003344     -0.002684     -0.000924
      8.97978     12.72351      8.08098        -0.000761      0.002667      0.000865
      2.67813      4.16541      0.24079         0.000120      0.000819     -0.000001
     11.35402      4.01142      6.50683        -0.000536     -0.000777      0.001371
      6.59097      6.15046      5.82731        -0.008614      0.002910      0.007978
     13.73078     10.46206      9.16732         0.002127      0.000756     -0.002253
     13.75179      6.64255      8.07811         0.001449      0.000319      0.006395
     16.05609      7.51190      7.24108         0.005296     -0.011470     -0.010662
     15.19337      5.13657      6.56953        -0.002233     -0.003545     -0.001815
      4.71904      5.90721      2.99382         0.001963      0.002590      0.002608
 -----------------------------------------------------------------------------------
    total drift:                                0.001574     -0.002070     -0.001359
```
